# Excerpts of the magnetic runs: Na9CaCu9Hg6Pd2Br36 (part 1 of 2)

The nominal charges in Na9CaCu9Hg6Pd2Br36 are Na +1, Ca +2, Cu +1, Hg +2, Pd +2 and Br -1.

Starting structure, polymorph S15, as r²SCAN+rVV10 relaxed it
atoms  volume (Å³ an atom)
63     27.259

Our DFT code, linear response in r²SCAN+U, polymorph S15, in a first state, with U in = Pd 4.0 eV, cell repeated 1×1×1
Crystal: 63 atoms, lattice volume = 1717.317 Å³
Pd (atom 55 and its equivalents): n₀ = 9.1747, χ₀ = -0.2296 eV⁻¹, χ = -0.1062 eV⁻¹, U = 5.063 eV
Pd (atom 56 and its equivalents): n₀ = 9.1418, χ₀ = -0.2064 eV⁻¹, χ = -0.1056 eV⁻¹, U = 4.627 eV

U by element, polymorph S15. The U used comes from the state before the last search, as the mean over that element's sites, and the last column is how far it moves when recalculated in that search's lowest state
element  U used (eV)  from             change (eV)
Pd       4.84         linear response  no usable value

Occupation-matrix control in r²SCAN+U, polymorph S15, Pd with 8 electrons: 12 of 12 starts converged (the shell has 10 high-spin fillings), and the lowest 10 are listed
start                               above lowest (eV an ion)  gap (eV)  moments (μB)
↑ z2 xz yz x2-y2 xy, ↓ z2 xz xy     0.0000                    0.23      Pd +0.06,+0.00
↑ z2 xz yz x2-y2 xy, ↓ xz yz x2-y2  0.0000                    0.26      Pd -0.00,-0.00
↑ z2 xz yz x2-y2 xy, ↓ z2 x2-y2 xy  0.0000                    0.21      Pd +0.07,+0.00
↑ z2 xz yz x2-y2 xy, ↓ z2 yz x2-y2  0.0000                    0.25      Pd -0.03,-0.00
↑ z2 xz yz x2-y2 xy, ↓ z2 xz x2-y2  0.0000                    0.25      Pd +0.03,+0.00
↑ z2 xz yz xy, ↓ z2 xz yz xy        0.0000                    0.26      Pd +0.00,+0.00
↑ xz yz x2-y2 xy, ↓ xz yz x2-y2 xy  0.0000                    0.26      Pd +0.00,+0.00
↑ z2 xz yz x2-y2 xy, ↓ xz yz xy     0.0001                    0.20      Pd +0.09,+0.00
↑ z2 xz yz x2-y2 xy, ↓ z2 yz xy     0.0001                    0.20      Pd +0.09,+0.00
↑ z2 xz yz x2-y2 xy, ↓ z2 xz yz     0.0001                    0.20      Pd +0.09,+0.00

Our DFT code, U-ramping in r²SCAN+U, polymorph S15 (some columns)
ramp step   1: up U = 0.0000 eV  F+E_penalty+E_count = -272437.96488090 eV  (n_scf = 26, accepted)
ramp step   2: up U = 0.2500 eV  F+E_penalty+E_count = -272437.82285106 eV  (n_scf = 10, accepted)
ramp step   3: up U = 0.5000 eV  F+E_penalty+E_count = -272437.68139360 eV  (n_scf = 10, accepted)
ramp step   4: up U = 1.0000 eV  F+E_penalty+E_count = -272437.40013129 eV  (n_scf = 11, accepted)
ramp step   5: up U = 1.5000 eV  F+E_penalty+E_count = -272437.12097766 eV  (n_scf = 11, accepted)
ramp step   6: up U = 2.2500 eV  F+E_penalty+E_count = -272436.70599203 eV  (n_scf = 12, accepted)
ramp step   7: up U = 3.0000 eV  F+E_penalty+E_count = -272436.29527489 eV  (n_scf = 12, accepted)
ramp step   8: up U = 3.7500 eV  F+E_penalty+E_count = -272435.88864153 eV  (n_scf = 12, accepted)
ramp step   9: up U = 4.5000 eV  F+E_penalty+E_count = -272435.48597695 eV  (n_scf = 12, accepted)
ramp step  10: up U = 4.8400 eV  F+E_penalty+E_count = -272435.30472771 eV  (n_scf = 11, accepted)

The routes to the ground state at that U, polymorph S15. Each is named for its start, which the run is free to leave. The fillings tried have the nominal charge's count of electrons, or one within an electron of it. Where none of them beat the state that the search began with, an element's lowest filling is that state's
route                          E (eV)         gap (eV)  moments (μB)
lowest of all                  -272435.30471  0.26      Pd +0.00,-0.00
each element's lowest filling  -272435.30469  0.26      Pd +0.00,+0.00
Our code's search              -272435.30471  0.26      Pd +0.00,+0.00
U-ramping                      -272435.30471  0.26      Pd +0.00,-0.00

Starting structure, polymorph S89, as r²SCAN+rVV10 relaxed it
atoms  volume (Å³ an atom)
63     27.470

Our DFT code, linear response in r²SCAN+U, polymorph S89, in a first state, with U in = Pd 4.0 eV, cell repeated 1×1×1
Crystal: 63 atoms, lattice volume = 1730.630 Å³
Pd (atom 55 and its equivalents): n₀ = 9.1720, χ₀ = -0.2187 eV⁻¹, χ = -0.1051 eV⁻¹, U = 4.943 eV
Pd (atom 56 and its equivalents): n₀ = 9.1116, χ₀ = -0.1735 eV⁻¹, χ = -0.1000 eV⁻¹, U = 4.239 eV

U by element, polymorph S89. The U used comes from the state before the last search, as the mean over that element's sites, and the last column is how far it moves when recalculated in that search's lowest state
element  U used (eV)  from             change (eV)
Pd       4.59         linear response  no usable value

Occupation-matrix control in r²SCAN+U, polymorph S89, Pd with 8 electrons: 12 of 12 starts converged, and the lowest 12 end within 1 meV an ion of each other
above lowest (eV an ion)  gap (eV)  moments (μB)
0.0000                    0.42      Pd +0.00,+0.00

Our DFT code, U-ramping in r²SCAN+U, polymorph S89 (some columns)
ramp step   1: up U = 0.0000 eV  F+E_penalty+E_count = -272437.84740088 eV  (n_scf = 26, accepted)
ramp step   2: up U = 0.2500 eV  F+E_penalty+E_count = -272437.70698762 eV  (n_scf = 11, accepted)
ramp step   3: up U = 0.5000 eV  F+E_penalty+E_count = -272437.56706876 eV  (n_scf = 11, accepted)
ramp step   4: up U = 1.0000 eV  F+E_penalty+E_count = -272437.28865545 eV  (n_scf = 11, accepted)
ramp step   5: up U = 1.5000 eV  F+E_penalty+E_count = -272437.01205590 eV  (n_scf = 11, accepted)
ramp step   6: up U = 2.2500 eV  F+E_penalty+E_count = -272436.60037095 eV  (n_scf = 12, accepted)
ramp step   7: up U = 3.0000 eV  F+E_penalty+E_count = -272436.19234405 eV  (n_scf = 12, accepted)
ramp step   8: up U = 3.7500 eV  F+E_penalty+E_count = -272435.78781227 eV  (n_scf = 12, accepted)
ramp step   9: up U = 4.5000 eV  F+E_penalty+E_count = -272435.38667293 eV  (n_scf = 12, accepted)
ramp step  10: up U = 4.5900 eV  F+E_penalty+E_count = -272435.33876141 eV  (n_scf = 9, accepted)

The routes to the ground state at that U, polymorph S89. Each is named for its start, which the run is free to leave. The fillings tried have the nominal charge's count of electrons, or one within an electron of it. Where none of them beat the state that the search began with, an element's lowest filling is that state's
route                          E (eV)         gap (eV)  moments (μB)
lowest of all                  -272435.33876  0.417     Pd -0.00,-0.00
each element's lowest filling  -272435.33873  0.416     Pd -0.00,-0.00
Our code's search              -272435.33876  0.418     Pd +0.00,+0.00
U-ramping                      -272435.33876  0.417     Pd -0.00,-0.00

Starting structure, polymorph F2 (state F2-1), as r²SCAN+rVV10 relaxed it
atoms  volume (Å³ an atom)
63     27.207

Our DFT code, linear response in r²SCAN+U, polymorph F2, in a first state, with U in = Pd 4.0 eV, cell repeated 1×1×1
Crystal: 63 atoms, lattice volume = 1714.065 Å³
Pd (atom 55 and its equivalents): n₀ = 9.1641, χ₀ = -0.2124 eV⁻¹, χ = -0.1050 eV⁻¹, U = 4.812 eV
Pd (atom 56 and its equivalents): n₀ = 9.1387, χ₀ = -0.1988 eV⁻¹, χ = -0.1034 eV⁻¹, U = 4.638 eV

U by element, polymorph F2. The U used comes from the state before the last search, as the mean over that element's sites, and the last column is how far it moves when recalculated in that search's lowest state
element  U used (eV)  from             change (eV)
Pd       4.72         linear response  no usable value

Occupation-matrix control in r²SCAN+U, polymorph F2, Pd with 8 electrons: 12 of 12 starts converged (the shell has 10 high-spin fillings), and the lowest 10 are listed
start                               above lowest (eV an ion)  gap (eV)  moments (μB)
↑ z2 xz yz x2-y2 xy, ↓ xz yz xy     0.0000                    0.46      Pd +0.00,+0.00
↑ z2 xz yz x2-y2 xy, ↓ z2 xz xy     0.0000                    0.44      Pd +0.01,-0.00
↑ z2 xz yz x2-y2 xy, ↓ z2 yz xy     0.0000                    0.46      Pd +0.00,+0.00
↑ z2 xz yz x2-y2 xy, ↓ z2 xz yz     0.0000                    0.46      Pd +0.00,+0.00
↑ z2 xz yz x2-y2 xy, ↓ xz x2-y2 xy  0.0000                    0.46      Pd +0.00,+0.00
↑ z2 xz yz x2-y2 xy, ↓ yz x2-y2 xy  0.0000                    0.46      Pd +0.00,+0.00
↑ z2 xz yz x2-y2 xy, ↓ xz yz x2-y2  0.0000                    0.46      Pd +0.00,+0.00
↑ z2 xz yz x2-y2 xy, ↓ z2 x2-y2 xy  0.0000                    0.46      Pd +0.00,-0.00
↑ z2 xz yz x2-y2 xy, ↓ z2 xz x2-y2  0.0000                    0.46      Pd -0.00,-0.00
↑ z2 xz yz x2-y2 xy, ↓ z2 yz x2-y2  0.0000                    0.46      Pd -0.00,-0.00

Our DFT code, U-ramping in r²SCAN+U, polymorph F2 (some columns)
ramp step   1: up U = 0.0000 eV  F+E_penalty+E_count = -272437.97006582 eV  (n_scf = 24, accepted)
ramp step   2: up U = 0.2500 eV  F+E_penalty+E_count = -272437.82934168 eV  (n_scf = 10, accepted)
ramp step   3: up U = 0.5000 eV  F+E_penalty+E_count = -272437.68913456 eV  (n_scf = 10, accepted)
ramp step   4: up U = 1.0000 eV  F+E_penalty+E_count = -272437.41021201 eV  (n_scf = 11, accepted)
ramp step   5: up U = 1.5000 eV  F+E_penalty+E_count = -272437.13319181 eV  (n_scf = 11, accepted)
ramp step   6: up U = 2.2500 eV  F+E_penalty+E_count = -272436.72103940 eV  (n_scf = 12, accepted)
ramp step   7: up U = 3.0000 eV  F+E_penalty+E_count = -272436.31273906 eV  (n_scf = 12, accepted)
ramp step   8: up U = 3.7500 eV  F+E_penalty+E_count = -272435.90812783 eV  (n_scf = 12, accepted)
ramp step   9: up U = 4.5000 eV  F+E_penalty+E_count = -272435.50710629 eV  (n_scf = 12, accepted)
ramp step  10: up U = 4.7200 eV  F+E_penalty+E_count = -272435.39014704 eV  (n_scf = 10, accepted)

The routes to the ground state at that U, polymorph F2. Each is named for its start, which the run is free to leave. The fillings tried have the nominal charge's count of electrons, or one within an electron of it. Where none of them beat the state that the search began with, an element's lowest filling is that state's
route                          E (eV)         gap (eV)  moments (μB)
lowest of all                  -272435.39015  0.459     Pd +0.00,+0.00
each element's lowest filling  -272435.39015  0.459     Pd +0.00,+0.00
Our code's search              -272435.39015  0.46      Pd +0.00,+0.00
U-ramping                      -272435.39015  0.459     Pd +0.00,+0.00

Starting structure, polymorph F3 (state F3-1), as r²SCAN+rVV10 relaxed it
atoms  volume (Å³ an atom)
63     27.438

Our DFT code, linear response in r²SCAN+U, polymorph F3, in a first state, with U in = Pd 4.0 eV, cell repeated 1×1×1
Crystal: 63 atoms, lattice volume = 1728.567 Å³
Pd (atom 55 and its equivalents): n₀ = 9.1645, χ₀ = -0.2194 eV⁻¹, χ = -0.1057 eV⁻¹, U = 4.907 eV
Pd (atom 56 and its equivalents): n₀ = 9.1166, χ₀ = -0.1777 eV⁻¹, χ = -0.1008 eV⁻¹, U = 4.289 eV

U by element, polymorph F3. The U used comes from the state before the last search, as the mean over that element's sites, and the last column is how far it moves when recalculated in that search's lowest state
element  U used (eV)  from             change (eV)
Pd       4.6          linear response  no usable value

Occupation-matrix control in r²SCAN+U, polymorph F3, Pd with 8 electrons: 12 of 12 starts converged, and the lowest 12 end within 1 meV an ion of each other
above lowest (eV an ion)  gap (eV)  moments (μB)
0.0000                    0.36      Pd +0.00,-0.00

Our DFT code, U-ramping in r²SCAN+U, polymorph F3 (some columns)
ramp step   1: up U = 0.0000 eV  F+E_penalty+E_count = -272437.88758674 eV  (n_scf = 24, accepted)
ramp step   2: up U = 0.2500 eV  F+E_penalty+E_count = -272437.74753288 eV  (n_scf = 10, accepted)
ramp step   3: up U = 0.5000 eV  F+E_penalty+E_count = -272437.60795133 eV  (n_scf = 10, accepted)
ramp step   4: up U = 1.0000 eV  F+E_penalty+E_count = -272437.33015147 eV  (n_scf = 11, accepted)
ramp step   5: up U = 1.5000 eV  F+E_penalty+E_count = -272437.05409103 eV  (n_scf = 11, accepted)
ramp step   6: up U = 2.2500 eV  F+E_penalty+E_count = -272436.64309088 eV  (n_scf = 11, accepted)
ramp step   7: up U = 3.0000 eV  F+E_penalty+E_count = -272436.23561693 eV  (n_scf = 11, accepted)
ramp step   8: up U = 3.7500 eV  F+E_penalty+E_count = -272435.83152105 eV  (n_scf = 11, accepted)
ramp step   9: up U = 4.5000 eV  F+E_penalty+E_count = -272435.43071202 eV  (n_scf = 12, accepted)
ramp step  10: up U = 4.6000 eV  F+E_penalty+E_count = -272435.37751654 eV  (n_scf = 9, accepted)

The routes to the ground state at that U, polymorph F3. Each is named for its start, which the run is free to leave. The fillings tried have the nominal charge's count of electrons, or one within an electron of it. Where none of them beat the state that the search began with, an element's lowest filling is that state's
route                          E (eV)         gap (eV)  moments (μB)
lowest of all                  -272435.37752  0.36      Pd +0.00,-0.00
each element's lowest filling  -272435.37749  0.36      Pd +0.00,+0.00
Our code's search              -272435.37752  0.36      Pd +0.00,+0.00
U-ramping                      -272435.37752  0.36      Pd +0.00,-0.00

Starting structure, polymorph S10, as r²SCAN+rVV10 relaxed it
atoms  volume (Å³ an atom)
63     27.487

Our DFT code, linear response in r²SCAN+U, polymorph S10, in a first state, with U in = Pd 4.0 eV, cell repeated 1×1×1
Crystal: 63 atoms, lattice volume = 1731.654 Å³
Pd (atom 55 and its equivalents): n₀ = 9.1721, χ₀ = -0.2274 eV⁻¹, χ = -0.1063 eV⁻¹, U = 5.007 eV
Pd (atom 56 and its equivalents): n₀ = 9.1405, χ₀ = -0.2109 eV⁻¹, χ = -0.1055 eV⁻¹, U = 4.735 eV

U by element, polymorph S10. The U used comes from the state before the last search, as the mean over that element's sites, and the last column is how far it moves when recalculated in that search's lowest state
element  U used (eV)  from             change (eV)
Pd       4.87         linear response  no usable value

Occupation-matrix control in r²SCAN+U, polymorph S10, Pd with 8 electrons: 12 of 12 starts converged, and the lowest 12 end within 1 meV an ion of each other
above lowest (eV an ion)  gap (eV)  moments (μB)
0.0000                    0.26      Pd +0.00,-0.00

Our DFT code, U-ramping in r²SCAN+U, polymorph S10 (some columns)
ramp step   1: up U = 0.0000 eV  F+E_penalty+E_count = -272437.83518915 eV  (n_scf = 26, accepted)
ramp step   2: up U = 0.2500 eV  F+E_penalty+E_count = -272437.69330613 eV  (n_scf = 10, accepted)
ramp step   3: up U = 0.5000 eV  F+E_penalty+E_count = -272437.55198579 eV  (n_scf = 10, accepted)
ramp step   4: up U = 1.0000 eV  F+E_penalty+E_count = -272437.27096990 eV  (n_scf = 11, accepted)
ramp step   5: up U = 1.5000 eV  F+E_penalty+E_count = -272436.99202754 eV  (n_scf = 11, accepted)
ramp step   6: up U = 2.2500 eV  F+E_penalty+E_count = -272436.57729718 eV  (n_scf = 12, accepted)
ramp step   7: up U = 3.0000 eV  F+E_penalty+E_count = -272436.16676610 eV  (n_scf = 12, accepted)
ramp step   8: up U = 3.7500 eV  F+E_penalty+E_count = -272435.76025371 eV  (n_scf = 12, accepted)
ramp step   9: up U = 4.5000 eV  F+E_penalty+E_count = -272435.35764791 eV  (n_scf = 12, accepted)
ramp step  10: up U = 4.8700 eV  F+E_penalty+E_count = -272435.16045141 eV  (n_scf = 11, accepted)

The routes to the ground state at that U, polymorph S10. Each is named for its start, which the run is free to leave. The fillings tried have the nominal charge's count of electrons, or one within an electron of it. Where none of them beat the state that the search began with, an element's lowest filling is that state's
route                          E (eV)         gap (eV)  moments (μB)
lowest of all                  -272435.16043  0.258     Pd -0.00,-0.00
each element's lowest filling  -272435.16042  0.257     Pd -0.00,-0.00
Our code's search              -272435.16043  0.258     Pd +0.00,+0.00
U-ramping                      -272435.16043  0.258     Pd -0.00,-0.00

Starting structure, polymorph S11, as r²SCAN+rVV10 relaxed it
atoms  volume (Å³ an atom)
63     27.008

Our DFT code, linear response in r²SCAN+U, polymorph S11, in a first state, with U in = Pd 4.0 eV, cell repeated 1×1×1
Crystal: 63 atoms, lattice volume = 1701.519 Å³
Pd (atom 55 and its equivalents): n₀ = 9.2051, χ₀ = -0.3886 eV⁻¹, χ = -0.1073 eV⁻¹, U = 6.749 eV
Pd (atom 56 and its equivalents): n₀ = 9.1561, χ₀ = -0.2195 eV⁻¹, χ = -0.1063 eV⁻¹, U = 4.852 eV

Our DFT code, linear response in r²SCAN+U, polymorph S11, in the lowest state of the search below, with U in = Pd 5.8 eV, cell repeated 1×1×1
Crystal: 63 atoms, lattice volume = 1701.519 Å³
Pd (atom 55 and its equivalents): n₀ = 9.2223, χ₀ = -0.2655 eV⁻¹, χ = -0.0933 eV⁻¹, U = 6.953 eV
Pd (atom 56 and its equivalents): n₀ = 9.1811, χ₀ = -0.2093 eV⁻¹, χ = -0.1023 eV⁻¹, U = 4.999 eV



Occupation-matrix control in r²SCAN+U, polymorph S11, Pd with 9 electrons on one of the cell's two Pd ions, over which the whole cell's energy is shared, while the others start as they last ended: 5 of 5 starts converged (the shell has 5 high-spin fillings), and the lowest 5 are listed
start                                  above lowest (eV an ion)  gap (eV)  moments (μB)
↑ z2 xz yz x2-y2 xy, ↓ z2 xz yz xy     0.0000                    0.06      Cu |m| 0.00 to 0.12 Pd +0.45,+0.16
↑ z2 xz yz x2-y2 xy, ↓ xz yz x2-y2 xy  0.0000                    0.06      Cu |m| 0.00 to 0.12 Pd +0.45,+0.18
↑ z2 xz yz x2-y2 xy, ↓ z2 xz x2-y2 xy  0.0113                    0.03      Cu |m| 0.00 to 0.10 Pd +0.44,+0.14
↑ z2 xz yz x2-y2 xy, ↓ z2 yz x2-y2 xy  0.0113                    0.03      Cu |m| 0.00 to 0.10 Pd +0.44,+0.14
↑ z2 xz yz x2-y2 xy, ↓ z2 xz yz x2-y2  1.5114                    0.04      Pd +0.99,+0.13

Occupation-matrix control in r²SCAN+U, polymorph S11, Pd with 8 electrons on one of the cell's two Pd ions, over which the whole cell's energy is shared, while the others start as they last ended: 12 of 12 starts converged (the shell has 10 high-spin fillings), and the lowest 10 are listed
start                               above lowest (eV an ion)  gap (eV)  moments (μB)
↑ z2 xz yz x2-y2 xy, ↓ xz yz xy     0.0000                    0.06      Cu |m| 0.00 to 0.12 Pd +0.45,+0.18
↑ z2 xz yz x2-y2 xy, ↓ z2 xz xy     0.0000                    0.06      Cu |m| 0.00 to 0.12 Pd +0.45,+0.18
↑ z2 xz yz x2-y2 xy, ↓ z2 yz xy     0.0000                    0.06      Cu |m| 0.00 to 0.12 Pd +0.45,+0.18
↑ z2 xz yz x2-y2 xy, ↓ z2 xz yz     0.0000                    0.06      Cu |m| 0.00 to 0.12 Pd +0.45,+0.18
↑ z2 xz yz x2-y2 xy, ↓ xz x2-y2 xy  0.0000                    0.06      Cu |m| 0.00 to 0.12 Pd +0.45,+0.18
↑ z2 xz yz x2-y2 xy, ↓ yz x2-y2 xy  0.0000                    0.06      Cu |m| 0.00 to 0.12 Pd +0.45,+0.18
↑ z2 xz yz x2-y2 xy, ↓ xz yz x2-y2  0.0000                    0.06      Cu |m| 0.00 to 0.12 Pd +0.45,+0.17
↑ z2 xz yz x2-y2 xy, ↓ z2 yz x2-y2  0.0000                    0.06      Cu |m| 0.00 to 0.12 Pd +0.45,+0.18
↑ z2 xz yz x2-y2 xy, ↓ z2 xz x2-y2  0.0018                    0.06      Cu |m| 0.00 to 0.12 Pd +0.45,-0.01
↑ xz yz x2-y2 xy, ↓ xz yz x2-y2 xy  0.0018                    0.06      Cu |m| 0.00 to 0.12 Pd +0.45,-0.01

Our DFT code, U-ramping in r²SCAN+U, polymorph S11 (some columns)
ramp step   1: up U = 0.0000 eV  F+E_penalty+E_count = -272437.96360115 eV  (n_scf = 31, accepted)
ramp step   2: up U = 0.2500 eV  F+E_penalty+E_count = -272437.82199862 eV  (n_scf = 11, accepted)
ramp step   3: up U = 0.5000 eV  F+E_penalty+E_count = -272437.68100821 eV  (n_scf = 11, accepted)
ramp step   4: up U = 1.0000 eV  F+E_penalty+E_count = -272437.40079191 eV  (n_scf = 12, accepted)
ramp step   5: up U = 1.5000 eV  F+E_penalty+E_count = -272437.12282538 eV  (n_scf = 12, accepted)
ramp step   6: up U = 2.2500 eV  F+E_penalty+E_count = -272436.70987491 eV  (n_scf = 13, accepted)
ramp step   7: up U = 3.0000 eV  F+E_penalty+E_count = -272436.30149938 eV  (n_scf = 13, accepted)
ramp step   8: up U = 3.7500 eV  F+E_penalty+E_count = -272435.89752953 eV  (n_scf = 13, accepted)
ramp step   9: up U = 4.5000 eV  F+E_penalty+E_count = -272435.49787928 eV  (n_scf = 16, accepted)
ramp step  10: up U = 5.2500 eV  F+E_penalty+E_count = -272435.10254226 eV  (n_scf = 16, accepted)
ramp step  11: up U = 5.8000 eV  F+E_penalty+E_count = -272434.81540938 eV  (n_scf = 16, accepted)

The routes to the ground state at that U, polymorph S11. Each is named for its start, which the run is free to leave. The fillings tried have the nominal charge's count of electrons, or one within an electron of it. Where none of them beat the state that the search began with, an element's lowest filling is that state's
route                          E (eV)         gap (eV)  moments (μB)
lowest of all                  -272434.8684   0.055     Cu |m| 0.00 to 0.12 Pd +0.45,+0.18
each element's lowest filling  -272434.86838  0.055     Cu |m| 0.00 to 0.12 Pd +0.45,+0.17
Our code's search              -272434.86643  0.055     Cu |m| 0.00 to 0.12 Pd +0.45,-0.09
U-ramping                      -272434.81451  0.168     Pd -0.00,-0.00

The state that goes on, after relaxation of the cell and atoms in r²SCAN+U+D4, polymorph S11
state      atoms  volume (Å³ an atom)  space group  E (eV)         gap (eV)  moments (μB)
filling 1  63     27.66                P1           -272441.22888  0.029     Cu |m| 0.01 to 0.27 Pd +0.79,+0.80

The primitive cell to which the supercells and wavevectors below refer, and its spins, polymorph S11
a =  12.0286   0.0584   0.1213  (Å; length 12.029)
b =  -4.3522  11.7023  -0.0679  (Å; length 12.486)
c =  -3.7519  -5.6751  12.3310  (Å; length 14.083)
element  fractional position   moment (μB)
Pd       0.5772 0.0749 0.6825  +0.79
Pd       0.5590 0.7551 0.7095  +0.80



Heisenberg fit, E = −Σ J s·s′ over pairs of unit spins within 13.5 Å, polymorph S11: 18 orders, rms energy 38.675 meV, rms miss of an order that is left out 38.675 meV
pair   distance (Å)  pairs a cell  J (meV)         error (meV)
Pd–Pd  4.06–4.06     1             not determined
Pd–Pd  8.47–8.47     1             not determined
Pd–Pd  11.65–11.65   1             not determined
Pd–Pd  11.77–11.77   1             not determined
Pd–Pd  12.03–12.03   2             not determined
Pd–Pd  12.49–12.49   2             not determined
Pd–Pd  13.04–13.04   1             not determined

Our DFT code, HSE06, polymorph S11, the lowest order, run in supercell 100/011/002
Crystal: 126 atoms, lattice volume = 3485.162 Å³
Magnetization: 0.0000 μB (670.0000 up, 670.0000 down)
Absolute magnetization: 7.5251 μB (∫|ρ↑−ρ↓|, with the PAW one-centre terms)
E sigma→0 (E₀):  -543959.918733 eV

Our DFT code, HSE06, polymorph S11, a rival (uddu in 100/011/002), run in supercell 100/011/002
Crystal: 126 atoms, lattice volume = 3485.162 Å³
Magnetization: 0.0000 μB (670.0000 up, 670.0000 down)
Absolute magnetization: 7.1346 μB (∫|ρ↑−ρ↓|, with the PAW one-centre terms)
E sigma→0 (E₀):  -543959.895290 eV

That rival above the lowest order, polymorph S11. It is the closest among the orders that fit one supercell with the lowest, kept their moments before the hybrid and differ from it in the fitted pairs' alignments. The hybrid's difference is rounded to a hundredth of a meV
functional  meV a primitive cell
r²SCAN+U    7.658
HSE06       11.720

No Monte Carlo for polymorph S11, as the fit doesn't determine the couplings: it misses an order that is left out by over two fifths of the rms energy
range of the orders' energies, a spin, over k_B (K): 775

The lowest order after its own relaxation in r²SCAN+U+D4, polymorph S11. A supercell has its own k-mesh, so this energy doesn't compare with the primitive cell's
state         atoms  volume (Å³ an atom)  space group  E (eV)         gap (eV)  moments (μB)
lowest order  126    27.677               P1           -544882.39137  0.043     Cu |m| 0.00 to 0.27 Pd +0.79,+0.80,-0.79,-0.80


Our DFT code, the lowest of the runs with spin–orbit coupling, polymorph S11. Fully relativistic potentials give this energy a zero of its own.
  R²SCAN+U gives a shell that isn't half full too little orbital moment, in an f shell by several times, so its orbital and total
  moments here are unreliable
Magnetization: |M| = 0.0000 μB,  M = (-0.0000, +0.0000, +0.0000) μB
E sigma→0 (E₀):  -544263.527060 eV
--- Hubbard shell moments (per corrected site; Tr N in electrons; μ in μ_B) ---
  shell 0 (Pd): Tr N=9.1560  μ_S=(+0.3313, +0.2246, +0.6795)  μ_L=(+0.0335, +0.1188, +0.1182)  μ=(+0.3648, +0.3434, +0.7976)
  shell 1 (Pd): Tr N=9.1249  μ_S=(+0.3369, +0.2257, +0.6942)  μ_L=(-0.0014, +0.0500, +0.1906)  μ=(+0.3355, +0.2756, +0.8848)
  shell 2 (Pd): Tr N=9.1560  μ_S=(-0.3313, -0.2246, -0.6795)  μ_L=(-0.0335, -0.1188, -0.1182)  μ=(-0.3648, -0.3434, -0.7976)
  shell 3 (Pd): Tr N=9.1249  μ_S=(-0.3369, -0.2257, -0.6942)  μ_L=(+0.0014, -0.0500, -0.1906)  μ=(-0.3355, -0.2756, -0.8848)

On the structure relaxed in HSE06+D4, polymorph S11 (126 atoms, P1, 27.54 Å³ an atom). The gaps are between the points of a coarse k-mesh, and so are upper limits
method and order        E (eV)         gap (eV)  net moment (μB)  moments (μB)
HSE06+D4, lowest order  -543990.88677  1.583     0.0              Pd +0.00,-0.00,-0.00,+0.00
runs in which some moments turned over or changed size, to under a third, and which so ended in another state than they started in: that relaxation
before its relaxations r²SCAN+U gave this order next to no gap, so these gaps come from the relaxations, from the exact exchange or from the coarse mesh

Our DFT code, HSE06+D4, polymorph S11: the lowest order once more, with slower mixing, since none of the final hybrid runs ended in it. It is on the structure that r²SCAN+U+D4 relaxed, at 500 eV and on a 1×1×1 k-mesh
Crystal: 126 atoms, lattice volume = 3487.264 Å³
Magnetization: 0.0000 μB (670.0000 up, 670.0000 down)
Absolute magnetization: 7.5103 μB (∫|ρ↑−ρ↓|, with the PAW one-centre terms)
E sigma→0 (E₀):  -543987.253207 eV
gap on that mesh (eV): 0.334
element  moment in r²SCAN+U (μB)  in HSE06 (μB)
Cu       +0.24                    +0.36
Pd       +0.79                    +0.74
Pd       +0.80                    +0.37
Cu       -0.24                    -0.36
Pd       -0.79                    -0.74
Pd       -0.80                    -0.37

Starting structure, polymorph S12, as r²SCAN+rVV10 relaxed it
atoms  volume (Å³ an atom)
63     27.034

Our DFT code, linear response in r²SCAN+U, polymorph S12, in a first state, with U in = Pd 4.0 eV, cell repeated 1×1×1
Crystal: 63 atoms, lattice volume = 1703.168 Å³
Pd (atom 55 and its equivalents): n₀ = 9.1911, χ₀ = -0.3693 eV⁻¹, χ = -0.1079 eV⁻¹, U = 6.565 eV
Pd (atom 56 and its equivalents): n₀ = 9.1525, χ₀ = -0.2078 eV⁻¹, χ = -0.1049 eV⁻¹, U = 4.719 eV

Our DFT code, linear response in r²SCAN+U, polymorph S12, in the lowest state of the search below, with U in = Pd 5.64 eV, cell repeated 1×1×1
Crystal: 63 atoms, lattice volume = 1703.168 Å³
Pd (atom 55 and its equivalents): n₀ = 9.2103, χ₀ = -0.2738 eV⁻¹, χ = -0.0938 eV⁻¹, U = 7.013 eV
Pd (atom 56 and its equivalents): n₀ = 9.1745, χ₀ = -0.1997 eV⁻¹, χ = -0.1021 eV⁻¹, U = 4.784 eV

U by element, polymorph S12. The U used comes from the state before the last search, as the mean over that element's sites, and the last column is how far it moves when recalculated in that search's lowest state
element  U used (eV)  from             change (eV)
Pd       5.64         linear response  0.26

Occupation-matrix control in r²SCAN+U, polymorph S12, Pd with 9 electrons on one of the cell's two Pd ions, over which the whole cell's energy is shared, while the others start as they last ended: 5 of 5 starts converged (the shell has 5 high-spin fillings), and the lowest 5 are listed
start                                  above lowest (eV an ion)  gap (eV)  moments (μB)
↑ z2 xz yz x2-y2 xy, ↓ z2 xz yz xy     0.0000                    0.07      Cu |m| 0.00 to 0.12 Pd +0.44,+0.01
↑ z2 xz yz x2-y2 xy, ↓ xz yz x2-y2 xy  0.0000                    0.07      Cu |m| 0.00 to 0.12 Pd +0.44,+0.01
↑ z2 xz yz x2-y2 xy, ↓ z2 yz x2-y2 xy  0.0000                    0.07      Cu |m| 0.00 to 0.12 Pd +0.44,+0.01
↑ z2 xz yz x2-y2 xy, ↓ z2 xz x2-y2 xy  0.0109                    0.04      Pd +0.43,-0.00
↑ z2 xz yz x2-y2 xy, ↓ z2 xz yz x2-y2  1.4948                    0.05      Cu |m| 0.00 to 0.11 Pd +1.00,+0.00

Occupation-matrix control in r²SCAN+U, polymorph S12, Pd with 8 electrons on one of the cell's two Pd ions, over which the whole cell's energy is shared, while the others start as they last ended: 12 of 12 starts converged, and the lowest 12 end within 1 meV an ion of each other
above lowest (eV an ion)  gap (eV)  moments (μB)
0.0000                    0.07      Cu |m| 0.00 to 0.12 Pd +0.44,+0.01

Our DFT code, U-ramping in r²SCAN+U, polymorph S12 (some columns)
ramp step   1: up U = 0.0000 eV  F+E_penalty+E_count = -272437.93702720 eV  (n_scf = 29, accepted)
ramp step   2: up U = 0.2500 eV  F+E_penalty+E_count = -272437.79670857 eV  (n_scf = 11, accepted)
ramp step   3: up U = 0.5000 eV  F+E_penalty+E_count = -272437.65694217 eV  (n_scf = 11, accepted)
ramp step   4: up U = 1.0000 eV  F+E_penalty+E_count = -272437.37900026 eV  (n_scf = 12, accepted)
ramp step   5: up U = 1.5000 eV  F+E_penalty+E_count = -272437.10308555 eV  (n_scf = 12, accepted)
ramp step   6: up U = 2.2500 eV  F+E_penalty+E_count = -272436.69281505 eV  (n_scf = 13, accepted)
ramp step   7: up U = 3.0000 eV  F+E_penalty+E_count = -272436.28666303 eV  (n_scf = 13, accepted)
ramp step   8: up U = 3.7500 eV  F+E_penalty+E_count = -272435.88447655 eV  (n_scf = 13, accepted)
ramp step   9: up U = 4.5000 eV  F+E_penalty+E_count = -272435.48617796 eV  (n_scf = 13, accepted)
ramp step  10: up U = 5.2500 eV  F+E_penalty+E_count = -272435.09176110 eV  (n_scf = 13, accepted)
ramp step  11: up U = 5.6400 eV  F+E_penalty+E_count = -272434.88821721 eV  (n_scf = 15, accepted)
